# A search for the first reaction for F1-1: BaTi12Zn4

Its self-consistent runs, the preliminary ones and those for corrections included. Energies and band edges depend on the cutoff and k-points, and different programs and functionals share no zero
| Program | Functional | Cutoff (eV) | Cell | Å³/atom | k-points | Energy (eV) | Pressure (GPa) | Largest force (eV/Å) |
| --- | --- | --- | --- | --- | --- | --- | --- | --- |
| VASP | r2scan+rvv10 (spin) | 500 | Ti2Zn1 | 16.122 | 18 | −38.84928 |  | 0.0972 |
| VASP | r2scan+rvv10 | 600 | Ti2Zn1 | 15.917 | 20 | −38.84591 | 0.149 | 0.0094 |
| VASP | r2scan+rvv10 (spin) | 500 | Ti2Zn1 | 15.917 | 60 | −38.82190 |  | 0.0033 |
| VASP | r2scan+rvv10 | 500 | Ti2Zn1 | 15.917 | 60 | −38.82190 |  | 0.0013 |
| VASP | r2scan+rvv10 | 600 | Ti2Zn1 | 15.917 | 212 | −38.84881 | 0.264 | 0.0120 |
| VASP | r2scan+rvv10 | 600 | C1O2 | 650.000 | 1 | −25.19194 | −0.000 | 0.0065 |
| VASP | r2scan+rvv10 | 600 | C1O2 | 650.000 | 1 | −25.19194 | −0.000 | 0.0066 |
| VASP | r2scan+rvv10 (spin) | 500 | C4O8 | 17.268 | 4 | −101.83379 |  | 0.3835 |
| VASP | r2scan+rvv10 | 600 | C4O8 | 13.412 | 4 | −102.13509 | −0.075 | 0.0238 |
| VASP | r2scan+rvv10 | 600 | C4O8 | 13.446 | 4 | −102.13466 | −0.008 | 0.0006 |
| VASP | r2scan+rvv10 | 600 | C4O8 | 13.446 | 15 | −102.13500 | −0.185 | 0.0004 |
| VASP | r2scan+rvv10 (spin) | 500 | C4O8 | 14.733 | 6 | −102.00402 |  | 0.3249 |
| VASP | r2scan+rvv10 | 600 | C4O8 | 13.441 | 4 | −102.13432 | −0.038 | 0.0099 |
| VASP | r2scan+rvv10 | 600 | C4O8 | 13.441 | 15 | −102.13514 | −0.208 | 0.0097 |
| VASP | r2scan+rvv10 (spin) | 500 | C2O4 | 14.759 | 18 | −50.96311 |  | 0.3321 |
| VASP | r2scan+rvv10 | 600 | C2O4 | 13.429 | 15 | −51.01568 | −0.078 | 0.0307 |
| VASP | r2scan+rvv10 | 600 | C2O4 | 13.429 | 60 | −51.01582 | −0.232 | 0.0301 |
| VASP | r2scan+rvv10 (spin) | 500 | Ti3O1 | 13.349 | 24 | −56.70770 |  | 0.0435 |
| VASP | r2scan+rvv10 (spin) | 600 | Ti3O1 | 13.280 | 33 | −56.73053 | 0.049 | 0.0224 |
| VASP | r2scan+rvv10 | 500 | Ti3O1 | 13.280 | 85 | −56.72059 |  | 0.1740 |
| VASP | r2scan+rvv10 (spin) | 500 | Ti3O1 | 13.280 | 85 | −56.72059 |  | 0.1728 |
| VASP | r2scan+rvv10 (spin) | 500 | Ti3O1 | 13.280 | 85 | −56.72059 |  | 0.1735 |
| VASP | r2scan+rvv10 (spin) | 600 | Ti3O1 | 13.280 | 354 | −56.75782 | −0.103 | 0.1322 |
| VASP | r2scan+rvv10 (spin) | 600 | Ti3O1 | 13.280 | 354 | −56.75782 | −0.093 | 0.1318 |
| VASP | r2scan+rvv10 (spin) | 500 | Ti12O2 | 15.408 | 8 | −202.89398 |  | 0.0572 |
| VASP | r2scan+rvv10 | 600 | Ti12O2 | 15.106 | 9 | −203.05558 | 0.046 | 0.0176 |
| VASP | r2scan+rvv10 (spin) | 500 | Ti12O2 | 15.106 | 24 | −202.91547 |  | 0.0295 |
| VASP | r2scan+rvv10 | 500 | Ti12O2 | 15.106 | 24 | −202.91547 |  | 0.0288 |
| VASP | r2scan+rvv10 | 600 | Ti12O2 | 15.106 | 40 | −203.07748 | −0.019 | 0.0297 |
| VASP | r2scan+rvv10 (spin) | 500 | Ti1Zn1 | 15.197 | 24 | −23.91409 |  | 0.0000 |
| VASP | r2scan+rvv10 (spin) | 600 | Ti1Zn1 | 15.194 | 72 | −23.93145 | 0.015 | 0.0000 |
| VASP | r2scan+rvv10 | 500 | Ti1Zn1 | 15.194 | 135 | −23.81406 |  | 0.0000 |
| VASP | r2scan+rvv10 (spin) | 500 | Ti1Zn1 | 15.194 | 135 | −23.91154 |  | 0.0000 |
| VASP | r2scan+rvv10 (spin) | 500 | Ti2Zn2 | 15.194 | 75 | −47.62837 |  | 0.0000 |
| VASP | r2scan+rvv10 (spin) | 500 | Ti2Zn2 | 15.194 | 84 | −47.83439 |  | 0.0000 |
| VASP | r2scan+rvv10 (spin) | 500 | Ti1Zn1 | 15.194 | 147 | −23.91031 |  | 0.0000 |
| VASP | r2scan+rvv10 (spin) | 500 | Ti2Zn2 | 15.194 | 84 | −47.63711 |  | 0.0000 |
| VASP | r2scan+rvv10 (spin) | 500 | Ti1Zn1 | 15.194 | 165 | −23.91220 |  | 0.0000 |
| VASP | r2scan+rvv10 (spin) | 500 | Ti2Zn2 | 15.194 | 135 | −47.74658 |  | 0.0000 |
| VASP | r2scan+rvv10 (spin) | 500 | Ti2Zn2 | 15.194 | 128 | −47.75495 |  | 0.0000 |
| VASP | r2scan+rvv10 (spin) | 500 | Ti1Zn1 | 15.194 | 144 | −23.91177 |  | 0.0000 |
| VASP | r2scan+rvv10 (spin) | 500 | Ti4Zn4 | 15.194 | 56 | −95.65658 |  | 0.0119 |
| VASP | r2scan+rvv10 (spin) | 500 | Ti1Zn1 | 15.194 | 164 | −23.91106 |  | 0.0000 |
| VASP | r2scan+rvv10 (spin) | 600 | Ti2Zn2 | 15.194 | 180 | −47.87073 | 0.230 | 0.0000 |
| VASP | r2scan+rvv10 (spin) | 500 | Ti6Zn2C2 | 13.975 | 15 | −131.92322 |  | 0.2045 |
| VASP | r2scan+rvv10 | 600 | Ti6Zn2C2 | 13.936 | 20 | −131.96772 | −0.017 | 0.0176 |
| VASP | r2scan+rvv10 (spin) | 500 | Ti6Zn2C2 | 13.936 | 42 | −131.89461 |  | 0.0560 |
| VASP | r2scan+rvv10 | 500 | Ti6Zn2C2 | 13.936 | 42 | −131.89461 |  | 0.0603 |
| VASP | r2scan+rvv10 | 600 | Ti6Zn2C2 | 13.936 | 88 | −131.97967 | −0.031 | 0.0365 |
| VASP | r2scan+rvv10 (spin) | 500 | Ti12C8 | 12.218 | 9 | −276.03151 |  | 0.3885 |
| VASP | r2scan+rvv10 | 600 | Ti12C8 | 12.055 | 11 | −276.30008 | 0.032 | 0.0063 |
| VASP | r2scan+rvv10 (spin) | 500 | Ti12C8 | 12.055 | 27 | −276.12469 |  | 0.0436 |
| VASP | r2scan+rvv10 | 500 | Ti12C8 | 12.055 | 27 | −276.12469 |  | 0.0430 |
| VASP | r2scan+rvv10 | 600 | Ti12C8 | 12.055 | 40 | −276.30226 | 0.035 | 0.0427 |
| VASP | r2scan+rvv10 (spin) | 500 | Ti12O3 | 14.472 | 5 | −214.75966 |  | 0.2801 |
| VASP | r2scan+rvv10 | 600 | Ti12O3 | 14.252 | 5 | −214.95280 | 0.015 | 0.0083 |
| VASP | r2scan+rvv10 | 600 | Ti12O3 | 14.252 | 24 | −214.94698 | −0.087 | 0.0458 |
| VASP | r2scan+rvv10 (spin) | 500 | Ti12O3 | 14.252 | 20 | −214.78674 |  | 0.0348 |
| VASP | r2scan+rvv10 | 500 | Ti12O3 | 14.252 | 20 | −214.78674 |  | 0.0376 |
| VASP | r2scan+rvv10 | 600 | Ti12O3 | 14.252 | 46 | −214.94146 | −0.064 | 0.0394 |
| VASP | r2scan+rvv10 (spin) | 500 | Ti3Zn2 | 15.755 | 15 | −62.71487 |  | 0.1836 |
| VASP | r2scan+rvv10 (spin) | 600 | Ti3Zn2 | 15.616 | 21 | −62.78329 | −0.012 | 0.0046 |
| VASP | r2scan+rvv10 | 500 | Ti3Zn2 | 15.616 | 40 | −62.64140 |  | 0.1014 |
| VASP | r2scan+rvv10 (spin) | 500 | Ti3Zn2 | 15.616 | 40 | −62.72401 |  | 0.0659 |
| VASP | r2scan+rvv10 (spin) | 500 | Ti6Zn4 | 15.616 | 51 | −125.27125 |  | 0.0868 |
| VASP | r2scan+rvv10 (spin) | 500 | Ti3Zn2 | 15.616 | 51 | −62.71750 |  | 0.0725 |
| VASP | r2scan+rvv10 (spin) | 500 | Ti6Zn4 | 15.616 | 28 | −125.44042 |  | 0.0472 |
| VASP | r2scan+rvv10 (spin) | 500 | Ti6Zn4 | 15.616 | 57 | −125.37012 |  | 0.0371 |
| VASP | r2scan+rvv10 (spin) | 500 | Ti3Zn2 | 15.616 | 52 | −62.71087 |  | 0.0216 |
| VASP | r2scan+rvv10 (spin) | 600 | Ti3Zn2 | 15.616 | 72 | −62.76637 | 0.011 | 0.0322 |
| VASP | r2scan+rvv10 (spin) | 500 | Ti6O2 | 13.597 | 10 | −113.40452 |  | 0.0478 |
| VASP | r2scan+rvv10 | 600 | Ti6O2 | 13.402 | 15 | −113.46622 | 0.132 | 0.0032 |
| VASP | r2scan+rvv10 (spin) | 500 | Ti6O2 | 13.402 | 40 | −113.40605 |  | 0.0238 |
| VASP | r2scan+rvv10 | 500 | Ti6O2 | 13.402 | 40 | −113.40606 |  | 0.0232 |
| VASP | r2scan+rvv10 | 600 | Ti6O2 | 13.402 | 78 | −113.47853 | 0.097 | 0.0165 |
| VASP | r2scan+rvv10 (spin) | 500 | Ti5Zn3 | 15.926 | 10 | −101.57860 |  | 0.2264 |
| VASP | r2scan+rvv10 (spin) | 600 | Ti5Zn3 | 15.750 | 15 | −101.58483 | 0.192 | 0.0230 |
| VASP | r2scan+rvv10 | 500 | Ti5Zn3 | 15.750 | 40 | −101.49248 |  | 0.1242 |
| VASP | r2scan+rvv10 (spin) | 500 | Ti5Zn3 | 15.750 | 40 | −101.53055 |  | 0.0129 |
| VASP | r2scan+rvv10 (spin) | 500 | Ti10Zn6 | 15.750 | 24 | −202.98297 |  | 0.1208 |
| VASP | r2scan+rvv10 (spin) | 500 | Ti10Zn6 | 15.750 | 25 | −203.05549 |  | 0.0211 |
| VASP | r2scan+rvv10 (spin) | 500 | Ti10Zn6 | 15.750 | 33 | −203.02578 |  | 0.0699 |
| VASP | r2scan+rvv10 (spin) | 600 | Ti5Zn3 | 15.750 | 56 | −101.59831 | 0.238 | 0.0193 |
